# Core levels in the ground state: BaReMo5, polymorph F1 (part 1 of 2)

BaReMo5 is treated as an alloy, with no charges.

A core electron's binding energy has two parts: the depth of its level in the ground state, and the energy that the other electrons gain as they screen the hole. Only the first is calculated here. The second differs between sites and between crystals, by as much or more, so these aren't the shifts that a spectrum would show. The levels are from r²SCAN, at a cutoff of 500 eV, on the structure that r²SCAN+rVV10 relaxed, and are repeated in LAK, a meta-GGA of another design, for an error bar.

No hole is made. The ground state of this crystal's supercell of 168 atoms didn't settle.

Orderings of polymorph F1: F1-1, P4mm, 42 atoms, standing for orderings with 65% of the polymorph's weight at 300 K; F1-345, Pmm2, 42 atoms, standing for orderings with 33% of the polymorph's weight at 300 K; F1-1470, Pmm2, 42 atoms, standing for orderings with 1% of the polymorph's weight at 300 K. Taken as metals: BaReMo5, Mo, Ba, Re.

For reference, Mo, Ba and Re are relaxed in the same way and put through the same calculation. They made up the lowest mixture of competing phases at 0 K in the learned potential of the structure search. DFT may favour another mixture, so a sample that split could hold other phases, with other spectra.

## BaReMo5, polymorph F1, ordering F1-1

Within 0.02 Å its space group is P4mm, and its cell of 42 atoms has these vectors in Å, which fix x, y and z: a₁ = (4.4244, 0.0000, 0.0000); a₂ = (0.0000, 4.4244, 0.0000); a₃ = (0.0000, 0.0000, 46.5737). Each atom's number in VASP's tables for this cell (a supercell has its own), its site and its fractional coordinates are:

```
  1 Mo1   0.50000 0.00000 0.81231
  2 Mo2   0.50000 0.00000 0.88009
  3 Mo3   0.50000 0.00000 0.74496
  4 Mo4   0.00000 0.00000 0.77950
  5 Mo5   0.50000 0.00000 0.60991
  6 Mo6   0.00000 0.00000 0.64399
  7 Mo7   0.50000 0.00000 0.67743
  8 Mo8   0.00000 0.00000 0.50900
  9 Mo9   0.50000 0.00000 0.54240
 10 Mo10  0.50000 0.00000 0.40720
 11 Mo11  0.00000 0.00000 0.44162
 12 Mo12  0.50000 0.00000 0.47468
 13 Mo13  0.00000 0.50000 0.33938
 14 Mo13  0.50000 0.00000 0.33938
 15 Mo14  0.00000 0.00000 0.37464
 16 Mo1   0.00000 0.50000 0.81231
 17 Mo15  0.50000 0.50000 0.84486
 18 Mo2   0.00000 0.50000 0.88009
 19 Mo16  0.50000 0.50000 0.71068
 20 Mo3   0.00000 0.50000 0.74496
 21 Mo17  0.50000 0.50000 0.77797
 22 Mo5   0.00000 0.50000 0.60991
 23 Mo18  0.50000 0.50000 0.64333
 24 Mo7   0.00000 0.50000 0.67743
 25 Mo19  0.50000 0.50000 0.50792
 26 Mo9   0.00000 0.50000 0.54240
 27 Mo20  0.50000 0.50000 0.57570
 28 Mo10  0.00000 0.50000 0.40720
 29 Mo21  0.50000 0.50000 0.44005
 30 Mo12  0.00000 0.50000 0.47468
 31 Ba1   0.50000 0.50000 0.00573
 32 Ba2   0.50000 0.50000 0.14482
 33 Ba3   0.50000 0.50000 0.27782
 34 Ba4   0.00000 0.00000 0.94163
 35 Ba5   0.00000 0.00000 0.07459
 36 Ba6   0.00000 0.00000 0.21369
 37 Re1   0.00000 0.00000 0.84796
 38 Re2   0.00000 0.00000 0.71160
 39 Re3   0.00000 0.00000 0.57646
 40 Re4   0.00000 0.00000 0.31211
 41 Re5   0.50000 0.50000 0.90738
 42 Re6   0.50000 0.50000 0.37138
```

| Site | Atoms in the cell | Neighbours (within 1.2 times either atom's nearest, as they are or scaled by covalent radii, with no atom but hydrogen between; a cation among anions lists only those) |
| --- | --- | --- |
| Mo1 | 2 | 6 Mo at 2.68–2.73 Å; 2 Re at 2.77 Å; 6 Mo at 3.13–3.16 Å |
| Mo2 | 2 | 4 Re at 2.55–2.67 Å; 2 Mo at 2.75 Å; 1 Mo at 3.16 Å; 2 Ba at 3.62 Å |
| Mo3 | 2 | 6 Mo at 2.69–2.74 Å; 2 Re at 2.70 Å; 6 Mo at 3.13–3.15 Å |
| Mo4 | 1 | 8 Mo at 2.69–2.74 Å; 4 Mo at 3.13 Å; 2 Re at 3.16–3.19 Å |
| Mo5 | 2 | 6 Mo at 2.70–2.73 Å; 2 Re at 2.71 Å; 6 Mo at 3.13–3.14 Å |
| Mo6 | 1 | 8 Mo at 2.71–2.72 Å; 4 Mo at 3.13 Å; 2 Re at 3.14 Å |
| Mo7 | 2 | 6 Mo at 2.70–2.72 Å; 2 Re at 2.73 Å; 6 Mo at 3.13–3.15 Å |
| Mo8 | 1 | 8 Mo at 2.70–2.73 Å; 5 Mo at 3.13–3.14 Å; 1 Re at 3.14 Å |
| Mo9 | 2 | 6 Mo at 2.70–2.73 Å; 2 Re at 2.72 Å; 6 Mo at 3.13–3.15 Å |
| Mo10 | 2 | 6 Mo at 2.68–2.73 Å; 2 Re at 2.77 Å; 6 Mo at 3.13–3.16 Å |
| Mo11 | 1 | 8 Mo at 2.70–2.73 Å; 6 Mo at 3.12–3.14 Å |
| Mo12 | 2 | 8 Mo at 2.70–2.74 Å; 6 Mo at 3.13–3.15 Å |
| Mo13 | 2 | 4 Re at 2.55–2.67 Å; 2 Mo at 2.76 Å; 1 Mo at 3.16 Å; 2 Ba at 3.62 Å |
| Mo14 | 1 | 8 Mo at 2.68–2.76 Å; 5 Re at 2.91–3.13 Å; 1 Mo at 3.12 Å |
| Mo15 | 1 | 8 Mo at 2.68–2.75 Å; 5 Re at 2.91–3.13 Å; 1 Mo at 3.12 Å |
| Mo16 | 1 | 8 Mo at 2.70–2.73 Å; 4 Re at 3.13 Å; 2 Mo at 3.13 Å |
| Mo17 | 1 | 8 Mo at 2.69–2.73 Å; 6 Mo at 3.12–3.13 Å |
| Mo18 | 1 | 8 Mo at 2.70–2.72 Å; 6 Mo at 3.13–3.15 Å |
| Mo19 | 1 | 8 Mo at 2.70–2.73 Å; 6 Mo at 3.13–3.16 Å |
| Mo20 | 1 | 8 Mo at 2.70–2.73 Å; 4 Re at 3.13 Å; 2 Mo at 3.15–3.16 Å |
| Mo21 | 1 | 8 Mo at 2.69–2.74 Å; 5 Mo at 3.13–3.16 Å; 1 Re at 3.20 Å |
| Ba1 | 1 | 12 Ba at 4.32–4.48 Å; 1 Re at 4.58 Å |
| Ba2 | 1 | 12 Ba at 4.42–4.53 Å |
| Ba3 | 1 | 4 Re at 3.51 Å; 4 Mo at 3.62 Å; 8 Ba at 4.33–4.42 Å |
| Ba4 | 1 | 4 Re at 3.51 Å; 4 Mo at 3.62 Å; 8 Ba at 4.32–4.42 Å |
| Ba5 | 1 | 12 Ba at 4.42–4.53 Å |
| Ba6 | 1 | 12 Ba at 4.33–4.48 Å; 1 Re at 4.58 Å |
| Re1 | 1 | 8 Mo at 2.67–2.77 Å; 5 Mo at 3.13–3.19 Å |
| Re2 | 1 | 8 Mo at 2.70–2.73 Å; 6 Mo at 3.13–3.16 Å |
| Re3 | 1 | 8 Mo at 2.71–2.72 Å; 6 Mo at 3.13–3.14 Å |
| Re4 | 1 | 4 Mo at 2.55 Å; 1 Mo at 2.91 Å; 4 Ba at 3.51 Å; 1 Ba at 4.58 Å |
| Re5 | 1 | 4 Mo at 2.55 Å; 1 Mo at 2.91 Å; 4 Ba at 3.51 Å; 1 Ba at 4.58 Å |
| Re6 | 1 | 8 Mo at 2.67–2.77 Å; 5 Mo at 3.13–3.20 Å |

The ground state in r²SCAN, on a 8×8×1 mesh, where the Fermi level is at 9.1505 eV. Its core levels, by atom, are:

```
       N       E                     dE             d eps       ncg     rms          rms(c)
DAV:  43    -0.129307106587E+04    0.73536E-05   -0.12235E-04 11684   0.324E-02
   1 F= -.12930711E+04 E0= -.12929709E+04  d E =-.200430E+00

the core state eigenenergies are
   1-  1s -19903.8861  2s  -2821.9325  2p  -2526.9587  3s   -480.1771  3p   -382.2257
       3d   -222.6286
   2-  1s -19903.9166  2s  -2821.9413  2p  -2526.9695  3s   -480.1719  3p   -382.2202
       3d   -222.6229
   3-  1s -19903.9171  2s  -2821.9687  2p  -2526.9947  3s   -480.2125  3p   -382.2611
       3d   -222.6644
   4-  1s -19903.8124  2s  -2821.8514  2p  -2526.8780  3s   -480.0988  3p   -382.1473
       3d   -222.5495
   5-  1s -19903.9116  2s  -2821.9632  2p  -2526.9892  3s   -480.2067  3p   -382.2554
       3d   -222.6587
   6-  1s -19903.7881  2s  -2821.8264  2p  -2526.8530  3s   -480.0743  3p   -382.1228
       3d   -222.5249
   7-  1s -19903.9012  2s  -2821.9528  2p  -2526.9787  3s   -480.1977  3p   -382.2463
       3d   -222.6495
   8-  1s -19903.7472  2s  -2821.7873  2p  -2526.8138  3s   -480.0345  3p   -382.0830
       3d   -222.4853
   9-  1s -19903.8897  2s  -2821.9417  2p  -2526.9676  3s   -480.1861  3p   -382.2348
       3d   -222.6380
  10-  1s -19903.8740  2s  -2821.9196  2p  -2526.9459  3s   -480.1638  3p   -382.2124
       3d   -222.6153
  11-  1s -19903.7588  2s  -2821.8018  2p  -2526.8281  3s   -480.0494  3p   -382.0979
       3d   -222.5004
  12-  1s -19903.7844  2s  -2821.8283  2p  -2526.8547  3s   -480.0728  3p   -382.1214
       3d   -222.5241
  13-  1s -19903.9114  2s  -2821.9360  2p  -2526.9642  3s   -480.1674  3p   -382.2157
       3d   -222.6183
  14-  1s -19903.9114  2s  -2821.9360  2p  -2526.9642  3s   -480.1674  3p   -382.2157
       3d   -222.6183
  15-  1s -19903.8788  2s  -2821.9063  2p  -2526.9336  3s   -480.1526  3p   -382.2010
       3d   -222.6026
  16-  1s -19903.8861  2s  -2821.9325  2p  -2526.9587  3s   -480.1771  3p   -382.2257
       3d   -222.6286
  17-  1s -19903.8810  2s  -2821.9092  2p  -2526.9364  3s   -480.1556  3p   -382.2040
       3d   -222.6057
  18-  1s -19903.9166  2s  -2821.9413  2p  -2526.9695  3s   -480.1719  3p   -382.2202
       3d   -222.6229
  19-  1s -19903.8507  2s  -2821.8844  2p  -2526.9113  3s   -480.1309  3p   -382.1793
       3d   -222.5813
  20-  1s -19903.9171  2s  -2821.9687  2p  -2526.9947  3s   -480.2125  3p   -382.2611
       3d   -222.6644
  21-  1s -19903.7863  2s  -2821.8318  2p  -2526.8579  3s   -480.0807  3p   -382.1293
       3d   -222.5318
  22-  1s -19903.9116  2s  -2821.9632  2p  -2526.9892  3s   -480.2067  3p   -382.2554
       3d   -222.6587
  23-  1s -19903.7836  2s  -2821.8307  2p  -2526.8568  3s   -480.0787  3p   -382.1273
       3d   -222.5299
  24-  1s -19903.9012  2s  -2821.9528  2p  -2526.9787  3s   -480.1977  3p   -382.2463
       3d   -222.6495
  25-  1s -19903.7549  2s  -2821.8007  2p  -2526.8269  3s   -480.0475  3p   -382.0961
       3d   -222.4988
  26-  1s -19903.8897  2s  -2821.9417  2p  -2526.9676  3s   -480.1861  3p   -382.2348
       3d   -222.6380
  27-  1s -19903.8705  2s  -2821.9045  2p  -2526.9315  3s   -480.1491  3p   -382.1976
       3d   -222.5997
  28-  1s -19903.8740  2s  -2821.9196  2p  -2526.9459  3s   -480.1638  3p   -382.2124
       3d   -222.6153
  29-  1s -19903.7983  2s  -2821.8394  2p  -2526.8660  3s   -480.0845  3p   -382.1330
       3d   -222.5355
  30-  1s -19903.7844  2s  -2821.8283  2p  -2526.8547  3s   -480.0728  3p   -382.1214
       3d   -222.5241
  31-  1s -37373.1328  2s  -5925.5286  2p  -5318.9821  3s  -1252.7756  3p  -1057.1582
       3d   -773.4256  4s   -240.8809  4p   -177.1710  4d    -84.1376
  32-  1s -37373.0675  2s  -5925.4642  2p  -5318.9177  3s  -1252.7094  3p  -1057.0920
       3d   -773.3597  4s   -240.8111  4p   -177.1009  4d    -84.0669
  33-  1s -37371.7645  2s  -5924.1571  2p  -5317.6102  3s  -1251.4127  3p  -1055.7953
       3d   -772.0613  4s   -239.5398  4p   -175.8321  4d    -82.8030
  34-  1s -37371.7625  2s  -5924.1552  2p  -5317.6083  3s  -1251.4110  3p  -1055.7935
       3d   -772.0595  4s   -239.5382  4p   -175.8305  4d    -82.8014
  35-  1s -37373.0620  2s  -5925.4590  2p  -5318.9125  3s  -1252.7048  3p  -1057.0874
       3d   -773.3550  4s   -240.8074  4p   -177.0972  4d    -84.0635
  36-  1s -37373.1397  2s  -5925.5352  2p  -5318.9887  3s  -1252.7816  3p  -1057.1643
       3d   -773.4317  4s   -240.8861  4p   -177.1761  4d    -84.1426
  37-  1s -71819.9796  2s -12481.6870  2p -10899.1701  3s  -2898.0586  3p  -2429.9751
       3d  -1900.8015  4s   -605.3460  4p   -450.8759  4d   -256.6467  4f    -40.2738
  38-  1s -71820.0498  2s -12481.7598  2p -10899.2427  3s  -2898.1331  3p  -2430.0496
       3d  -1900.8760  4s   -605.4242  4p   -450.9545  4d   -256.7258  4f    -40.3538
  39-  1s -71820.0540  2s -12481.7644  2p -10899.2473  3s  -2898.1377  3p  -2430.0543
       3d  -1900.8806  4s   -605.4289  4p   -450.9593  4d   -256.7306  4f    -40.3586
  40-  1s -71819.3947  2s -12481.0558  2p -10898.5404  3s  -2897.4259  3p  -2429.3424
       3d  -1900.1659  4s   -604.7147  4p   -450.2435  4d   -256.0116  4f    -39.6411
  41-  1s -71819.3942  2s -12481.0551  2p -10898.5398  3s  -2897.4250  3p  -2429.3415
       3d  -1900.1650  4s   -604.7134  4p   -450.2422  4d   -256.0102  4f    -39.6395
  42-  1s -71819.9781  2s -12481.6854  2p -10899.1685  3s  -2898.0569  3p  -2429.9734
       3d  -1900.7998  4s   -605.3443  4p   -450.8741  4d   -256.6449  4f    -40.2720
```

The ground state in LAK, on a 8×8×1 mesh, where the Fermi level is at 9.3635 eV. Its core levels, by atom, are:

```
       N       E                     dE             d eps       ncg     rms          rms(c)
DAV:  74     0.940607473140E+03    0.15511E-05   -0.13724E-05  6884   0.165E-02
   1 F= 0.94060747E+03 E0= 0.94069968E+03  d E =-.184405E+00

the core state eigenenergies are
   1-  1s -19922.6477  2s  -2832.0330  2p  -2538.0450  3s   -484.5700  3p   -386.4904
       3d   -226.7037
   2-  1s -19922.6865  2s  -2832.0487  2p  -2538.0625  3s   -484.5688  3p   -386.4888
       3d   -226.7020
   3-  1s -19922.6653  2s  -2832.0551  2p  -2538.0670  3s   -484.5922  3p   -386.5126
       3d   -226.7261
   4-  1s -19922.5603  2s  -2831.9374  2p  -2537.9495  3s   -484.4775  3p   -386.3977
       3d   -226.6102
   5-  1s -19922.6548  2s  -2832.0442  2p  -2538.0561  3s   -484.5810  3p   -386.5015
       3d   -226.7150
   6-  1s -19922.5198  2s  -2831.8951  2p  -2537.9072  3s   -484.4359  3p   -386.3562
       3d   -226.5686
   7-  1s -19922.6456  2s  -2832.0355  2p  -2538.0473  3s   -484.5734  3p   -386.4938
       3d   -226.7073
   8-  1s -19922.4902  2s  -2831.8683  2p  -2537.8804  3s   -484.4078  3p   -386.3281
       3d   -226.5408
   9-  1s -19922.6350  2s  -2832.0250  2p  -2538.0368  3s   -484.5624  3p   -386.4829
       3d   -226.6964
  10-  1s -19922.6372  2s  -2832.0220  2p  -2538.0341  3s   -484.5584  3p   -386.4788
       3d   -226.6921
  11-  1s -19922.5017  2s  -2831.8831  2p  -2537.8950  3s   -484.4235  3p   -386.3438
       3d   -226.5566
  12-  1s -19922.5204  2s  -2831.9024  2p  -2537.9145  3s   -484.4399  3p   -386.3602
       3d   -226.5733
  13-  1s -19922.6856  2s  -2832.0481  2p  -2538.0618  3s   -484.5686  3p   -386.4887
       3d   -226.7018
  14-  1s -19922.6856  2s  -2832.0481  2p  -2538.0618  3s   -484.5686  3p   -386.4887
       3d   -226.7018
  15-  1s -19922.6405  2s  -2832.0035  2p  -2538.0162  3s   -484.5402  3p   -386.4602
       3d   -226.6724
  16-  1s -19922.6477  2s  -2832.0330  2p  -2538.0450  3s   -484.5700  3p   -386.4904
       3d   -226.7037
  17-  1s -19922.6419  2s  -2832.0050  2p  -2538.0177  3s   -484.5421  3p   -386.4621
       3d   -226.6743
  18-  1s -19922.6865  2s  -2832.0487  2p  -2538.0625  3s   -484.5688  3p   -386.4888
       3d   -226.7020
  19-  1s -19922.6045  2s  -2831.9750  2p  -2537.9874  3s   -484.5126  3p   -386.4328
       3d   -226.6452
  20-  1s -19922.6653  2s  -2832.0551  2p  -2538.0670  3s   -484.5922  3p   -386.5126
       3d   -226.7261
  21-  1s -19922.5306  2s  -2831.9147  2p  -2537.9265  3s   -484.4568  3p   -386.3772
       3d   -226.5900
  22-  1s -19922.6548  2s  -2832.0442  2p  -2538.0561  3s   -484.5810  3p   -386.5015
       3d   -226.7150
  23-  1s -19922.5165  2s  -2831.9031  2p  -2537.9148  3s   -484.4449  3p   -386.3653
       3d   -226.5783
  24-  1s -19922.6456  2s  -2832.0355  2p  -2538.0473  3s   -484.5734  3p   -386.4938
       3d   -226.7073
  25-  1s -19922.4982  2s  -2831.8829  2p  -2537.8948  3s   -484.4224  3p   -386.3428
       3d   -226.5558
  26-  1s -19922.6350  2s  -2832.0250  2p  -2538.0368  3s   -484.5624  3p   -386.4829
       3d   -226.6964
  27-  1s -19922.6164  2s  -2831.9867  2p  -2537.9992  3s   -484.5230  3p   -386.4431
       3d   -226.6556
  28-  1s -19922.6372  2s  -2832.0220  2p  -2538.0341  3s   -484.5584  3p   -386.4788
       3d   -226.6921
  29-  1s -19922.5491  2s  -2831.9286  2p  -2537.9408  3s   -484.4662  3p   -386.3865
       3d   -226.5993
  30-  1s -19922.5204  2s  -2831.9024  2p  -2537.9145  3s   -484.4399  3p   -386.3602
       3d   -226.5733
  31-  1s -37399.1197  2s  -5940.3956  2p  -5335.0552  3s  -1258.6359  3p  -1063.2478
       3d   -780.4264  4s   -243.9685  4p   -180.1506  4d    -86.6504
  32-  1s -37399.0745  2s  -5940.3520  2p  -5335.0115  3s  -1258.5913  3p  -1063.2032
       3d   -780.3821  4s   -243.9217  4p   -180.1037  4d    -86.6040
  33-  1s -37397.7341  2s  -5939.0102  2p  -5333.6689  3s  -1257.2645  3p  -1061.8764
       3d   -779.0532  4s   -242.6261  4p   -178.8103  4d    -85.3137
  34-  1s -37397.7327  2s  -5939.0088  2p  -5333.6675  3s  -1257.2632  3p  -1061.8750
       3d   -779.0518  4s   -242.6248  4p   -178.8091  4d    -85.3125
  35-  1s -37399.0742  2s  -5940.3517  2p  -5335.0113  3s  -1258.5911  3p  -1063.2030
       3d   -780.3818  4s   -243.9215  4p   -180.1036  4d    -86.6039
  36-  1s -37399.1192  2s  -5940.3951  2p  -5335.0547  3s  -1258.6354  3p  -1063.2474
       3d   -780.4260  4s   -243.9681  4p   -180.1503  4d    -86.6500
  37-  1s -71853.7697  2s -12502.4697  2p -10921.9281  3s  -2907.3222  3p  -2439.7496
       3d  -1911.8793  4s   -609.8347  4p   -455.3254  4d   -261.0680  4f    -43.7947
  38-  1s -71853.8243  2s -12502.5281  2p -10921.9863  3s  -2907.3826  3p  -2439.8100
       3d  -1911.9396  4s   -609.8991  4p   -455.3903  4d   -261.1336  4f    -43.8616
  39-  1s -71853.8206  2s -12502.5246  2p -10921.9828  3s  -2907.3794  3p  -2439.8067
       3d  -1911.9363  4s   -609.8964  4p   -455.3876  4d   -261.1311  4f    -43.8594
  40-  1s -71853.2011  2s -12501.8378  2p -10921.2985  3s  -2906.6793  3p  -2439.1067
       3d  -1911.2346  4s   -609.1779  4p   -454.6653  4d   -260.4026  4f    -43.1267
  41-  1s -71853.1979  2s -12501.8345  2p -10921.2952  3s  -2906.6759  3p  -2439.1033
       3d  -1911.2312  4s   -609.1743  4p   -454.6618  4d   -260.3990  4f    -43.1231
  42-  1s -71853.7708  2s -12502.4708  2p -10921.9292  3s  -2907.3231  3p  -2439.7504
       3d  -1911.8802  4s   -609.8352  4p   -455.3259  4d   -261.0685  4f    -43.7950
```

A level's depth is the Fermi level less its own energy:

| Site | Shell | Depth in r²SCAN (eV) | Depth in LAK (eV) |
| --- | --- | --- | --- |
| Mo1 | 3d | 231.779 | 236.067 |
| Mo2 | 3d | 231.773 | 236.065 |
| Mo3 | 3d | 231.815 | 236.090 |
| Mo4 | 3d | 231.700 | 235.974 |
| Mo5 | 3d | 231.809 | 236.078 |
| Mo6 | 3d | 231.675 | 235.932 |
| Mo7 | 3d | 231.800 | 236.071 |
| Mo8 | 3d | 231.636 | 235.904 |
| Mo9 | 3d | 231.788 | 236.060 |
| Mo10 | 3d | 231.766 | 236.056 |
| Mo11 | 3d | 231.651 | 235.920 |
| Mo12 | 3d | 231.675 | 235.937 |
| Mo13 | 3d | 231.769 | 236.065 |
| Mo14 | 3d | 231.753 | 236.036 |
| Mo15 | 3d | 231.756 | 236.038 |
| Mo16 | 3d | 231.732 | 236.009 |
| Mo17 | 3d | 231.682 | 235.953 |
| Mo18 | 3d | 231.680 | 235.942 |
| Mo19 | 3d | 231.649 | 235.919 |
| Mo20 | 3d | 231.750 | 236.019 |
| Mo21 | 3d | 231.686 | 235.963 |
| Ba1 | 3d | 782.576 | 789.790 |
| Ba2 | 3d | 782.510 | 789.746 |
| Ba3 | 3d | 781.212 | 788.417 |
| Ba4 | 3d | 781.210 | 788.415 |
| Ba5 | 3d | 782.505 | 789.745 |
| Ba6 | 3d | 782.582 | 789.789 |
| Re1 | 4f | 49.424 | 53.158 |
| Re2 | 4f | 49.504 | 53.225 |
| Re3 | 4f | 49.509 | 53.223 |
| Re4 | 4f | 48.792 | 52.490 |
| Re5 | 4f | 48.790 | 52.487 |
| Re6 | 4f | 49.422 | 53.158 |

## BaReMo5, polymorph F1, ordering F1-345

Within 0.02 Å its space group is Pmm2, and its cell of 42 atoms has these vectors in Å, which fix x, y and z: a₁ = (4.4187, 0.0000, 0.0007); a₂ = (0.0000, 4.4176, 0.0000); a₃ = (-0.0105, 0.0000, 47.0014). Each atom's number in VASP's tables for this cell (a supercell has its own), its site and its fractional coordinates are:

```
  1 Mo1   0.00004 0.50000 0.81051
  2 Mo2   0.00009 0.50000 0.87729
  3 Mo3   0.49997 0.50000 0.71068
  4 Mo4   0.99999 0.50000 0.74367
  5 Mo5   0.50002 0.50000 0.77794
  6 Mo6   0.99988 0.50000 0.60942
  7 Mo7   0.49991 0.50000 0.64355
  8 Mo8   0.99993 0.50000 0.67658
  9 Mo9   0.49979 0.50000 0.50949
 10 Mo10  0.99982 0.50000 0.54257
 11 Mo11  0.99970 0.50000 0.40867
 12 Mo12  0.49973 0.50000 0.44290
 13 Mo13  0.49965 0.00000 0.34146
 14 Mo14  0.99965 0.50000 0.34152
 15 Mo15  0.49967 0.50000 0.37655
 16 Mo16  0.50004 0.00000 0.81051
 17 Mo17  0.00007 0.00000 0.84297
 18 Mo18  0.50009 0.00000 0.87730
 19 Mo19  0.99996 0.00000 0.70977
 20 Mo20  0.49999 0.00000 0.74371
 21 Mo21  0.49988 0.00000 0.60954
 22 Mo22  0.99991 0.00000 0.64285
 23 Mo23  0.49994 0.00000 0.67658
 24 Mo24  0.99979 0.00000 0.50856
 25 Mo25  0.49982 0.00000 0.54252
 26 Mo26  0.99985 0.00000 0.57567
 27 Mo27  0.49970 0.00000 0.40872
 28 Mo28  0.99973 0.00000 0.44146
 29 Mo29  0.49976 0.00000 0.47560
 30 Mo30  0.00010 0.00000 0.90672
 31 Ba1   0.00004 0.00000 0.00602
 32 Ba2   0.99976 0.00000 0.14614
 33 Ba3   0.99961 0.00000 0.28020
 34 Ba4   0.50010 0.50000 0.93953
 35 Ba5   0.49990 0.50000 0.07565
 36 Ba6   0.49971 0.50000 0.21529
 37 Re1   0.50007 0.50000 0.84575
 38 Re2   0.49985 0.50000 0.57624
 39 Re3   0.99976 0.50000 0.47561
 40 Re4   0.00002 0.00000 0.77646
 41 Re5   0.49963 0.50000 0.31450
 42 Re6   0.99967 0.00000 0.37351
```

| Site | Atoms in the cell | Neighbours (within 1.2 times either atom's nearest, as they are or scaled by covalent radii, with no atom but hydrogen between; a cation among anions lists only those) |
| --- | --- | --- |
| Mo1 | 1 | 4 Mo at 2.68 Å; 4 Re at 2.73–2.76 Å; 6 Mo at 3.12–3.14 Å |
| Mo2 | 1 | 4 Mo at 2.61–2.74 Å; 2 Re at 2.66 Å; 5 Mo at 3.12–3.14 Å; 2 Ba at 3.67 Å |
| Mo3 | 1 | 8 Mo at 2.70–2.73 Å; 6 Mo at 3.12–3.16 Å |
| Mo4 | 1 | 2 Re at 2.69 Å; 6 Mo at 2.70–2.73 Å; 6 Mo at 3.12–3.15 Å |
| Mo5 | 1 | 8 Mo at 2.69–2.73 Å; 5 Re at 3.12–3.19 Å; 1 Mo at 3.16 Å |
| Mo6 | 1 | 2 Re at 2.70 Å; 6 Mo at 2.71–2.73 Å; 6 Mo at 3.12–3.16 Å |
| Mo7 | 1 | 8 Mo at 2.70–2.73 Å; 5 Mo at 3.12–3.16 Å; 1 Re at 3.16 Å |
| Mo8 | 1 | 8 Mo at 2.70–2.73 Å; 6 Mo at 3.12–3.16 Å |
| Mo9 | 1 | 6 Mo at 2.70–2.72 Å; 2 Re at 2.72 Å; 5 Mo at 3.12–3.13 Å; 1 Re at 3.14 Å |
| Mo10 | 1 | 6 Mo at 2.70–2.73 Å; 2 Re at 2.72 Å; 5 Mo at 3.12–3.14 Å; 1 Re at 3.15 Å |
| Mo11 | 1 | 6 Mo at 2.68–2.73 Å; 2 Re at 2.76 Å; 5 Mo at 3.12–3.16 Å; 1 Re at 3.15 Å |
| Mo12 | 1 | 6 Mo at 2.69–2.73 Å; 2 Re at 2.69 Å; 6 Mo at 3.12–3.13 Å |
| Mo13 | 1 | 4 Re at 2.55–2.67 Å; 2 Mo at 2.76 Å; 1 Mo at 3.16 Å; 2 Ba at 3.63 Å |
| Mo14 | 1 | 4 Re at 2.55–2.67 Å; 2 Mo at 2.76 Å; 1 Mo at 3.16 Å; 2 Ba at 3.63 Å |
| Mo15 | 1 | 8 Mo at 2.68–2.76 Å; 5 Re at 2.92–3.13 Å; 1 Mo at 3.12 Å |
| Mo16 | 1 | 4 Mo at 2.68 Å; 4 Re at 2.73–2.76 Å; 6 Mo at 3.12–3.14 Å |
| Mo17 | 1 | 9 Mo at 2.68–3.00 Å; 5 Re at 3.13 Å |
| Mo18 | 1 | 4 Mo at 2.61–2.74 Å; 2 Re at 2.66 Å; 5 Mo at 3.12–3.14 Å; 2 Ba at 3.67 Å |
| Mo19 | 1 | 8 Mo at 2.70–2.73 Å; 5 Mo at 3.12–3.15 Å; 1 Re at 3.13 Å |
| Mo20 | 1 | 2 Re at 2.69 Å; 6 Mo at 2.70–2.73 Å; 6 Mo at 3.12–3.16 Å |
| Mo21 | 1 | 2 Re at 2.71 Å; 6 Mo at 2.71–2.73 Å; 6 Mo at 3.12–3.15 Å |
| Mo22 | 1 | 8 Mo at 2.71–2.72 Å; 6 Mo at 3.12–3.16 Å |
| Mo23 | 1 | 8 Mo at 2.70–2.73 Å; 6 Mo at 3.12–3.16 Å |
| Mo24 | 1 | 2 Re at 2.70 Å; 6 Mo at 2.70–2.73 Å; 6 Mo at 3.12–3.15 Å |
| Mo25 | 1 | 6 Mo at 2.70–2.73 Å; 2 Re at 2.72 Å; 6 Mo at 3.12–3.15 Å |
| Mo26 | 1 | 8 Mo at 2.70–2.72 Å; 4 Re at 3.12 Å; 2 Mo at 3.15 Å |
| Mo27 | 1 | 6 Mo at 2.68–2.73 Å; 2 Re at 2.76 Å; 6 Mo at 3.12–3.16 Å |
| Mo28 | 1 | 6 Mo at 2.69–2.73 Å; 2 Re at 2.73 Å; 5 Mo at 3.12–3.15 Å; 1 Re at 3.19 Å |
| Mo29 | 1 | 8 Mo at 2.69–2.73 Å; 4 Re at 3.12 Å; 2 Mo at 3.14 Å |
| Mo30 | 1 | 4 Mo at 2.61 Å; 1 Mo at 3.00 Å; 4 Ba at 3.48 Å; 1 Ba at 4.67 Å |
| Ba1 | 1 | 12 Ba at 4.42–4.52 Å; 1 Mo at 4.67 Å |
| Ba2 | 1 | 12 Ba at 4.42–4.55 Å |
| Ba3 | 1 | 4 Re at 3.52 Å; 4 Mo at 3.63 Å; 8 Ba at 4.37–4.42 Å |
| Ba4 | 1 | 8 Mo at 3.48–3.67 Å; 8 Ba at 4.42 Å |
| Ba5 | 1 | 12 Ba at 4.42–4.55 Å |
| Ba6 | 1 | 12 Ba at 4.37–4.51 Å; 1 Re at 4.66 Å |
| Re1 | 1 | 8 Mo at 2.66–2.76 Å; 5 Mo at 3.13–3.19 Å |
| Re2 | 1 | 8 Mo at 2.70–2.72 Å; 6 Mo at 3.12–3.16 Å |
| Re3 | 1 | 8 Mo at 2.69–2.73 Å; 6 Mo at 3.12–3.15 Å |
| Re4 | 1 | 8 Mo at 2.69–2.73 Å; 6 Mo at 3.12–3.13 Å |
| Re5 | 1 | 4 Mo at 2.55 Å; 1 Mo at 2.92 Å; 4 Ba at 3.52 Å; 1 Ba at 4.66 Å |
| Re6 | 1 | 8 Mo at 2.67–2.76 Å; 5 Mo at 3.13–3.19 Å |

The ground state in r²SCAN, on a 8×8×1 mesh, where the Fermi level is at 9.0965 eV. Its core levels, by atom, are:

```
       N       E                     dE             d eps       ncg     rms          rms(c)
DAV:   7    -0.129293509232E+04    0.27962E-05   -0.17854E-05 11560   0.216E-02
   1 F= -.12929351E+04 E0= -.12928416E+04  d E =-.187067E+00

the core state eigenenergies are
   1-  1s -19904.0363  2s  -2822.0889  2p  -2527.1147  3s   -480.3348  3p   -382.3835
       3d   -222.7867
   2-  1s -19903.9010  2s  -2821.9185  2p  -2526.9473  3s   -480.1462  3p   -382.1945
       3d   -222.5970
   3-  1s -19903.8077  2s  -2821.8545  2p  -2526.8806  3s   -480.1019  3p   -382.1505
       3d   -222.5532
   4-  1s -19903.9527  2s  -2822.0041  2p  -2527.0301  3s   -480.2491  3p   -382.2978
       3d   -222.7009
   5-  1s -19903.9595  2s  -2821.9918  2p  -2527.0188  3s   -480.2378  3p   -382.2863
       3d   -222.6882
   6-  1s -19903.9379  2s  -2821.9890  2p  -2527.0150  3s   -480.2328  3p   -382.2814
       3d   -222.6847
   7-  1s -19903.8084  2s  -2821.8482  2p  -2526.8747  3s   -480.0950  3p   -382.1435
       3d   -222.5458
   8-  1s -19903.8215  2s  -2821.8662  2p  -2526.8925  3s   -480.1115  3p   -382.1600
       3d   -222.5628
   9-  1s -19903.9015  2s  -2821.9488  2p  -2526.9748  3s   -480.1982  3p   -382.2468
       3d   -222.6494
  10-  1s -19903.9392  2s  -2821.9879  2p  -2527.0139  3s   -480.2353  3p   -382.2839
       3d   -222.6867
  11-  1s -19903.9311  2s  -2821.9753  2p  -2527.0015  3s   -480.2217  3p   -382.2703
       3d   -222.6729
  12-  1s -19903.9419  2s  -2821.9932  2p  -2527.0190  3s   -480.2403  3p   -382.2889
       3d   -222.6919
  13-  1s -19903.9542  2s  -2821.9784  2p  -2527.0066  3s   -480.2098  3p   -382.2582
       3d   -222.6607
  14-  1s -19903.9538  2s  -2821.9790  2p  -2527.0072  3s   -480.2109  3p   -382.2592
       3d   -222.6618
  15-  1s -19903.9288  2s  -2821.9571  2p  -2526.9843  3s   -480.2043  3p   -382.2527
       3d   -222.6543
  16-  1s -19904.0386  2s  -2822.0912  2p  -2527.1170  3s   -480.3370  3p   -382.3856
       3d   -222.7888
  17-  1s -19903.9593  2s  -2821.9876  2p  -2527.0148  3s   -480.2331  3p   -382.2815
       3d   -222.6832
  18-  1s -19903.9012  2s  -2821.9186  2p  -2526.9474  3s   -480.1462  3p   -382.1945
       3d   -222.5969
  19-  1s -19903.8017  2s  -2821.8412  2p  -2526.8677  3s   -480.0887  3p   -382.1372
       3d   -222.5394
  20-  1s -19903.9526  2s  -2822.0042  2p  -2527.0301  3s   -480.2493  3p   -382.2979
       3d   -222.7011
  21-  1s -19903.9403  2s  -2821.9905  2p  -2527.0166  3s   -480.2340  3p   -382.2826
       3d   -222.6858
  22-  1s -19903.8008  2s  -2821.8470  2p  -2526.8731  3s   -480.0947  3p   -382.1433
       3d   -222.5459
  23-  1s -19903.8251  2s  -2821.8698  2p  -2526.8961  3s   -480.1149  3p   -382.1634
       3d   -222.5662
  24-  1s -19903.9317  2s  -2821.9853  2p  -2527.0109  3s   -480.2328  3p   -382.2814
       3d   -222.6845
  25-  1s -19903.9414  2s  -2821.9947  2p  -2527.0204  3s   -480.2416  3p   -382.2903
       3d   -222.6934
  26-  1s -19903.9221  2s  -2821.9561  2p  -2526.9830  3s   -480.2010  3p   -382.2494
       3d   -222.6516
  27-  1s -19903.9322  2s  -2821.9809  2p  -2527.0070  3s   -480.2270  3p   -382.2757
       3d   -222.6786
  28-  1s -19903.9577  2s  -2822.0059  2p  -2527.0320  3s   -480.2516  3p   -382.3002
       3d   -222.7031
  29-  1s -19903.9286  2s  -2821.9642  2p  -2526.9910  3s   -480.2104  3p   -382.2589
       3d   -222.6610
  30-  1s -19903.5314  2s  -2821.4477  2p  -2526.4827  3s   -479.6786  3p   -381.7260
       3d   -222.1222
  31-  1s -37373.2087  2s  -5925.6057  2p  -5319.0592  3s  -1252.8518  3p  -1057.2344
       3d   -773.5019  4s   -240.9552  4p   -177.2451  4d    -84.2116
  32-  1s -37373.1315  2s  -5925.5292  2p  -5318.9826  3s  -1252.7749  3p  -1057.1575
       3d   -773.4252  4s   -240.8773  4p   -177.1671  4d    -84.1334
  33-  1s -37371.8276  2s  -5924.2207  2p  -5317.6738  3s  -1251.4764  3p  -1055.8589
       3d   -772.1250  4s   -239.6031  4p   -175.8953  4d    -82.8662
  34-  1s -37371.9541  2s  -5924.3456  2p  -5317.7988  3s  -1251.6006  3p  -1055.9831
       3d   -772.2491  4s   -239.7268  4p   -176.0190  4d    -82.9896
  35-  1s -37373.1433  2s  -5925.5414  2p  -5318.9948  3s  -1252.7872  3p  -1057.1698
       3d   -773.4375  4s   -240.8897  4p   -177.1796  4d    -84.1460
  36-  1s -37373.2223  2s  -5925.6187  2p  -5319.0722  3s  -1252.8651  3p  -1057.2477
       3d   -773.5151  4s   -240.9692  4p   -177.2592  4d    -84.2257
  37-  1s -71820.0173  2s -12481.7277  2p -10899.2106  3s  -2898.1021  3p  -2430.0187
       3d  -1900.8448  4s   -605.3947  4p   -450.9251  4d   -256.6966  4f    -40.3253
  38-  1s -71820.0989  2s -12481.8094  2p -10899.2922  3s  -2898.1834  3p  -2430.0999
       3d  -1900.9261  4s   -605.4757  4p   -451.0062  4d   -256.7777  4f    -40.4060
  39-  1s -71820.1156  2s -12481.8263  2p -10899.3092  3s  -2898.2004  3p  -2430.1169
       3d  -1900.9432  4s   -605.4933  4p   -451.0237  4d   -256.7953  4f    -40.4238
  40-  1s -71820.1125  2s -12481.8231  2p -10899.3059  3s  -2898.1984  3p  -2430.1150
       3d  -1900.9410  4s   -605.4934  4p   -451.0241  4d   -256.7959  4f    -40.4250
  41-  1s -71819.4521  2s -12481.1133  2p -10898.5979  3s  -2897.4840  3p  -2429.4005
       3d  -1900.2239  4s   -604.7739  4p   -450.3028  4d   -256.0710  4f    -39.7008
  42-  1s -71820.0294  2s -12481.7374  2p -10899.2204  3s  -2898.1095  3p  -2430.0260
       3d  -1900.8524  4s   -605.3979  4p   -450.9279  4d   -256.6988  4f    -40.3262
```

The ground state in LAK, on a 8×8×1 mesh, where the Fermi level is at 9.3050 eV. Its core levels, by atom, are:

```
       N       E                     dE             d eps       ncg     rms          rms(c)
DAV:   5     0.940671484192E+03    0.45156E-05   -0.42375E-05 13380   0.220E-02
   1 F= 0.94067148E+03 E0= 0.94075831E+03  d E =-.173659E+00

the core state eigenenergies are
   1-  1s -19922.8265  2s  -2832.2186  2p  -2538.2303  3s   -484.7561  3p   -386.6766
       3d   -226.8902
   2-  1s -19922.6558  2s  -2832.0114  2p  -2538.0256  3s   -484.5290  3p   -386.4489
       3d   -226.6619
   3-  1s -19922.5514  2s  -2831.9377  2p  -2537.9494  3s   -484.4783  3p   -386.3987
       3d   -226.6117
   4-  1s -19922.7059  2s  -2832.0956  2p  -2538.1074  3s   -484.6340  3p   -386.5545
       3d   -226.7679
   5-  1s -19922.7334  2s  -2832.1024  2p  -2538.1149  3s   -484.6392  3p   -386.5592
       3d   -226.7716
   6-  1s -19922.6820  2s  -2832.0712  2p  -2538.0831  3s   -484.6085  3p   -386.5290
       3d   -226.7425
   7-  1s -19922.5495  2s  -2831.9265  2p  -2537.9387  3s   -484.4655  3p   -386.3857
       3d   -226.5984
   8-  1s -19922.5572  2s  -2831.9399  2p  -2537.9519  3s   -484.4782  3p   -386.3986
       3d   -226.6116
   9-  1s -19922.6609  2s  -2832.0469  2p  -2538.0585  3s   -484.5888  3p   -386.5092
       3d   -226.7221
  10-  1s -19922.6840  2s  -2832.0710  2p  -2538.0827  3s   -484.6119  3p   -386.5323
       3d   -226.7454
  11-  1s -19922.6890  2s  -2832.0720  2p  -2538.0839  3s   -484.6114  3p   -386.5318
       3d   -226.7447
  12-  1s -19922.6991  2s  -2832.0893  2p  -2538.1009  3s   -484.6299  3p   -386.5503
       3d   -226.7636
  13-  1s -19922.7285  2s  -2832.0905  2p  -2538.1042  3s   -484.6114  3p   -386.5314
       3d   -226.7445
  14-  1s -19922.7281  2s  -2832.0911  2p  -2538.1048  3s   -484.6124  3p   -386.5324
       3d   -226.7456
  15-  1s -19922.6924  2s  -2832.0563  2p  -2538.0690  3s   -484.5941  3p   -386.5141
       3d   -226.7263
  16-  1s -19922.8292  2s  -2832.2213  2p  -2538.2330  3s   -484.7586  3p   -386.6791
       3d   -226.8928
  17-  1s -19922.7230  2s  -2832.0865  2p  -2538.0993  3s   -484.6228  3p   -386.5429
       3d   -226.7550
  18-  1s -19922.6560  2s  -2832.0114  2p  -2538.0256  3s   -484.5289  3p   -386.4488
       3d   -226.6618
  19-  1s -19922.5464  2s  -2831.9237  2p  -2537.9358  3s   -484.4636  3p   -386.3839
       3d   -226.5965
  20-  1s -19922.7058  2s  -2832.0958  2p  -2538.1076  3s   -484.6343  3p   -386.5548
       3d   -226.7682
  21-  1s -19922.6872  2s  -2832.0755  2p  -2538.0874  3s   -484.6123  3p   -386.5327
       3d   -226.7462
  22-  1s -19922.5415  2s  -2831.9264  2p  -2537.9382  3s   -484.4671  3p   -386.3874
       3d   -226.6004
  23-  1s -19922.5610  2s  -2831.9435  2p  -2537.9556  3s   -484.4817  3p   -386.4020
       3d   -226.6151
  24-  1s -19922.6928  2s  -2832.0859  2p  -2538.0974  3s   -484.6261  3p   -386.5466
       3d   -226.7601
  25-  1s -19922.6878  2s  -2832.0803  2p  -2538.0918  3s   -484.6212  3p   -386.5417
       3d   -226.7551
  26-  1s -19922.6691  2s  -2832.0399  2p  -2538.0523  3s   -484.5769  3p   -386.4971
       3d   -226.7096
  27-  1s -19922.6901  2s  -2832.0785  2p  -2538.0903  3s   -484.6181  3p   -386.5385
       3d   -226.7518
  28-  1s -19922.7191  2s  -2832.1066  2p  -2538.1184  3s   -484.6454  3p   -386.5658
       3d   -226.7790
  29-  1s -19922.6768  2s  -2832.0491  2p  -2538.0614  3s   -484.5873  3p   -386.5075
       3d   -226.7200
  30-  1s -19922.2768  2s  -2831.5278  2p  -2537.5459  3s   -484.0361  3p   -385.9546
       3d   -226.1631
  31-  1s -37399.1872  2s  -5940.4639  2p  -5335.1236  3s  -1258.7031  3p  -1063.3150
       3d   -780.4938  4s   -244.0337  4p   -180.2158  4d    -86.7157
  32-  1s -37399.1500  2s  -5940.4277  2p  -5335.0873  3s  -1258.6663  3p  -1063.2783
       3d   -780.4572  4s   -243.9957  4p   -180.1776  4d    -86.6779
  33-  1s -37397.8052  2s  -5939.0812  2p  -5333.7400  3s  -1257.3349  3p  -1061.9468
       3d   -779.1237  4s   -242.6951  4p   -178.8793  4d    -85.3824
  34-  1s -37397.9333  2s  -5939.2075  2p  -5333.8664  3s  -1257.4604  3p  -1062.0723
       3d   -779.2491  4s   -242.8201  4p   -179.0042  4d    -85.5065
  35-  1s -37399.1585  2s  -5940.4365  2p  -5335.0961  3s  -1258.6752  3p  -1063.2872
       3d   -780.4661  4s   -244.0046  4p   -180.1866  4d    -86.6871
  36-  1s -37399.2113  2s  -5940.4875  2p  -5335.1471  3s  -1258.7270  3p  -1063.3389
       3d   -780.5176  4s   -244.0583  4p   -180.2404  4d    -86.7402
  37-  1s -71853.8098  2s -12502.5128  2p -10921.9710  3s  -2907.3678  3p  -2439.7951
       3d  -1911.9247  4s   -609.8847  4p   -455.3759  4d   -261.1193  4f    -43.8475
  38-  1s -71853.8705  2s -12502.5747  2p -10922.0329  3s  -2907.4301  3p  -2439.8575
       3d  -1911.9870  4s   -609.9482  4p   -455.4396  4d   -261.1832  4f    -43.9118
  39-  1s -71853.8876  2s -12502.5919  2p -10922.0500  3s  -2907.4473  3p  -2439.8747
       3d  -1912.0042  4s   -609.9658  4p   -455.4573  4d   -261.2009  4f    -43.9296
  40-  1s -71853.9013  2s -12502.6055  2p -10922.0636  3s  -2907.4618  3p  -2439.8891
       3d  -1912.0185  4s   -609.9818  4p   -455.4734  4d   -261.2172  4f    -43.9466
  41-  1s -71853.2573  2s -12501.8938  2p -10921.3545  3s  -2906.7356  3p  -2439.1630
       3d  -1911.2908  4s   -609.2351  4p   -454.7226  4d   -260.4600  4f    -43.1845
  42-  1s -71853.8199  2s -12502.5206  2p -10921.9789  3s  -2907.3735  3p  -2439.8009
       3d  -1911.9306  4s   -609.8869  4p   -455.3777  4d   -261.1204  4f    -43.8474
```
